# Phonons of ZnCl2 in DFT: Zn5SbSe4SCl3

Calculated with VASP (r²SCAN+rVV10) and phonopy.

## The displacements

| Run | Atom | Displacement (Å) | Energy above the undisplaced cell (meV) | Restoring force over displacement (eV/Å²) | Electronic steps |
| --- | --- | --- | --- | --- | --- |
| 1 | Cl 1 | −0.0099 −0.0099 −0.0143 | 1.01 | 6.219 | 12 |
| 2 | Zn 33 | −0.0099 −0.0099 −0.0143 | 1.53 | 7.680 | 12 |
| 3 | Cl 1 | 0.0099 0.0099 0.0143 | 1.44 | 5.931 | 13 |
| 4 | Zn 33 | 0.0099 0.0099 0.0143 | 1.53 | 7.681 | 12 |

## The run that the report quotes

```
DAV:   6    -0.386863533103E+03   -0.56870E-03   -0.10375E-02   768   0.161E+00    0.720E-02
DAV:   7    -0.386863566534E+03   -0.33432E-04   -0.16039E-03   744   0.718E-01    0.400E-02
DAV:   8    -0.386863596429E+03   -0.29894E-04   -0.53712E-04   816   0.350E-01    0.289E-02
DAV:   9    -0.386863537375E+03    0.59054E-04   -0.27058E-04   736   0.284E-01    0.137E-02
DAV:  10    -0.386863516456E+03    0.20919E-04   -0.39789E-05   760   0.151E-01    0.506E-03
DAV:  11    -0.386863522288E+03   -0.58311E-05   -0.18613E-05   600   0.762E-02    0.353E-03
DAV:  12    -0.386863523340E+03   -0.10523E-05   -0.14244E-06   336   0.200E-02
   1 F= -.38686352E+03 E0= -.38686352E+03  d E =-.756028E-16
```

```
  FREE ENERGIE OF THE ION-ELECTRON SYSTEM (eV)
  ---------------------------------------------------
  free  energy   TOTEN  =      -386.86352334 eV

  energy  without entropy=     -386.86352334  energy(sigma->0) =     -386.86352334
 POSITION                                       TOTAL-FORCE (eV/Angst)
 -----------------------------------------------------------------------------------
     -5.48642     -3.65761     -9.21744         0.064807      0.000400      0.056935
     -9.14403      3.65761     -9.21744        -0.006074     -0.000397     -0.006515
     -5.48641      3.65761     -9.21744        -0.000039     -0.000298     -0.006679
     -9.14402     -3.65761     -9.21744        -0.000120      0.000816     -0.000373
     -5.48642      0.00000     -9.21744        -0.001210     -0.001770     -0.006627
     -1.82881      0.00000     -9.21744        -0.003868     -0.002113     -0.005631
    -12.80164      0.00000     -9.21744         0.003656     -0.000285     -0.004888
     -9.14402     -0.00000     -9.21744         0.001120      0.000110     -0.007199
     -7.31522     -5.48642     -6.63580         0.001171      0.000017      0.006145
    -10.97283      1.82881     -6.63580        -0.000334      0.000090      0.006113
     -7.31522      1.82880     -6.63580        -0.000731     -0.000150      0.006985
     -3.65761      1.82881     -6.63580        -0.000447     -0.000154      0.006971
     -7.31522     -1.82881     -6.63580         0.000784      0.000251      0.005857
     -3.65761     -1.82881     -6.63580        -0.000960     -0.000181      0.006282
     -7.31522      5.48642     -6.63580        -0.000790     -0.000195      0.007185
    -10.97283     -1.82881     -6.63580         0.000626      0.000246      0.007256
     -7.31522     -5.48642     -1.35138         0.001127      0.058288      0.068806
    -10.97283      1.82881     -1.35138        -0.000264      0.003922      0.010852
     -7.31522      1.82880     -1.35138        -0.000383     -0.000161      0.008505
     -3.65761      1.82881     -1.35138        -0.001828     -0.001434      0.008979
     -7.31522     -1.82881     -1.35138         0.000705     -0.001311      0.016345
     -3.65761     -1.82881     -1.35138        -0.002160     -0.003968      0.010263
     -7.31522      5.48642     -1.35138        -0.000304     -0.005462      0.008935
    -10.97283     -1.82881     -1.35138         0.000018      0.001293      0.008200
     -5.48642     -3.65761     -3.93303         0.000034      0.000834     -0.009361
     -9.14403      3.65761     -3.93303        -0.000196     -0.000364     -0.008180
     -5.48641      3.65761     -3.93303        -0.000207     -0.000430     -0.007785
     -9.14402     -3.65761     -3.93303         0.000188      0.001240     -0.009607
     -5.48642      0.00000     -3.93303        -0.000297     -0.000771     -0.008023
     -1.82881      0.00000     -3.93303        -0.000134     -0.001286     -0.009235
    -12.80164      0.00000     -3.93303         0.000144      0.000097     -0.009250
     -9.14402     -0.00000     -3.93303         0.000130      0.000148     -0.008146
     -7.30533     -3.64772    -10.55454        -0.077505     -0.070785     -0.112338
     -3.65761     -3.65761      0.00000         0.017581     -0.000974     -0.014703
     -7.31522      3.65761      0.00000         0.002404      0.002395     -0.004162
     -3.65761      3.65761      0.00000         0.003547     -0.000934     -0.004952
     -7.31522      0.00000      0.00000        -0.001031      0.003574     -0.005060
     -3.65761      0.00000      0.00000         0.004708      0.004755     -0.000831
      0.00000      0.00000      0.00000        -0.001004      0.017526     -0.014662
    -10.97283      0.00000      0.00000        -0.002547     -0.002549     -0.000833
     -5.48642     -5.48642     -5.28441        -0.001178     -0.001163      0.003524
     -9.14402      1.82881     -5.28441         0.000873      0.000286      0.000949
     -5.48642      1.82881     -5.28441         0.000842      0.000879      0.000594
     -1.82881      1.82881     -5.28441        -0.000692      0.000628      0.002549
     -5.48642     -1.82881     -5.28441         0.000640     -0.000593      0.002671
     -1.82881     -1.82881     -5.28441         0.001451      0.001473      0.001388
     -5.48642      5.48642     -5.28441         0.000234      0.000865      0.001037
     -9.14402     -1.82881     -5.28441        -0.002486     -0.002407      0.001715
 -----------------------------------------------------------------------------------
    total drift:                                0.002139      0.000664      0.003630
```

## Frequencies at the wave vectors that the supercell holds, in THz

(0.000, 0.500, 0.000): 1.28 1.28 1.88 1.88 2.05 2.05 2.78 2.78 4.64 4.64 7.79 7.79 8.01 8.01 8.45 8.45 9.49 9.49

(−0.250, 0.250, 0.000): 1.43 1.62 2.29 2.40 2.61 2.82 3.14 3.28 3.90 3.98 7.62 7.70 8.19 8.27 8.70 8.90 9.14 9.50

(0.500, 0.500, 0.000): 2.18 2.18 3.15 3.15 3.46 3.46 3.50 3.50 4.32 4.32 8.23 8.23 8.28 8.28 9.02 9.02 9.10 9.10
